# A set of vacancies for S27: Fr3Pd5

Its self-consistent runs, the preliminary ones and those for corrections included. Energies and band edges depend on the cutoff and k-points, and different programs and functionals share no zero
| Program | Functional | Cutoff (eV) | Cell | Å³/atom | k-points | Energy (eV) | Pressure (GPa) | Largest force (eV/Å) |
| --- | --- | --- | --- | --- | --- | --- | --- | --- |
| Our DFT code | r2scan+rvv10 | 500 | Fr6Pd10 | 35.467 | 11 | −158165.25214 | −0.216 | 0.1453 |
| Our DFT code | r2scan+rvv10 | 500 | Fr6Pd10 | 35.071 | 38 | −158165.13525 | −0.000 | 0.0003 |
| Our DFT code | r2scan+rvv10 | 500 | Fr6Pd10 | 35.187 | 98 | −158165.14044 | 0.011 | 0.0039 |
| Our DFT code | r2scan+rvv10 | 500 | Fr17Pd30 | 35.936 | 7 | −459773.50771 | −0.330 | 0.0178 |
| Our DFT code | r2scan+rvv10 (spin) | 500 | Fr17Pd30 | 35.936 | 7 | −459773.50771 | −0.330 | 0.0178 |
| Our DFT code | r2scan+rvv10 | 500 | Fr17Pd30 | 35.936 | 7 | −459773.50776 | −0.330 | 0.0159 |
| Our DFT code | r2scan+rvv10 (spin) | 500 | Fr17Pd30 | 35.936 | 7 | −459773.50776 | −0.330 | 0.0158 |
| Our DFT code | r2scan+rvv10 | 500 | Fr17Pd30 | 35.936 | 7 | −459773.50666 | −0.346 | 0.0190 |
| Our DFT code | r2scan+rvv10 (spin) | 500 | Fr17Pd30 | 35.936 | 7 | −459773.50666 | −0.347 | 0.0190 |
| Our DFT code | r2scan+rvv10 | 500 | Fr17Pd30 | 35.936 | 7 | −459773.50733 | −0.316 | 0.0127 |
| Our DFT code | r2scan+rvv10 (spin) | 500 | Fr17Pd30 | 35.936 | 7 | −459773.50733 | −0.316 | 0.0127 |
| Our DFT code | r2scan+rvv10 | 500 | Fr17Pd30 | 35.936 | 7 | −459773.50730 | −0.314 | 0.0160 |
| Our DFT code | r2scan+rvv10 (spin) | 500 | Fr17Pd30 | 35.936 | 7 | −459773.50730 | −0.314 | 0.0160 |
| Our DFT code | r2scan+rvv10 (spin) | 500 | Fr17Pd30 | 35.936 | 7 | −459773.50730 | −0.314 | 0.0159 |
| Our DFT code | r2scan+rvv10 | 500 | Fr17Pd30 | 35.936 | 7 | −459773.50750 | −0.343 | 0.0181 |
| Our DFT code | r2scan+rvv10 (spin) | 500 | Fr17Pd30 | 35.936 | 7 | −459773.50750 | −0.344 | 0.0183 |
| Our DFT code | r2scan+rvv10 (spin) | 500 | Fr17Pd30 | 35.936 | 7 | −459773.50750 | −0.344 | 0.0182 |
| Our DFT code | r2scan+rvv10 | 500 | Fr6Pd10 | 35.187 | 146 | −158165.14281 | 0.016 | 0.0058 |
| Our DFT code | r2scan+rvv10 | 500 | Fr6Pd10 | 35.187 | 46 | −158165.15239 |  |  |
| Our DFT code | r2scan+rvv10 | 500 | Fr6Pd10 | 35.187 | 19 | −158165.16200 | −0.006 | 0.0147 |
| Our DFT code | r2scan+rvv10 | 500 | Fr17Pd30 | 35.936 | 50 | −459773.45221 | −0.302 | 0.0277 |
| Our DFT code | r2scan+rvv10 | 500 | Fr17Pd30 | 35.936 | 50 | −459773.45223 | −0.303 | 0.0257 |
| Our DFT code | r2scan+rvv10 | 500 | Fr17Pd30 | 35.936 | 50 | −459773.45112 | −0.319 | 0.0257 |
| Our DFT code | r2scan+rvv10 | 500 | Fr17Pd30 | 35.936 | 50 | −459773.45206 | −0.289 | 0.0221 |
| Our DFT code | r2scan+rvv10 | 500 | Fr17Pd30 | 35.936 | 50 | −459773.45200 | −0.286 | 0.0251 |
| Our DFT code | r2scan+rvv10 | 500 | Fr17Pd30 | 35.936 | 50 | −459773.45170 | −0.316 | 0.0263 |
| Our DFT code | r2scan+rvv10 | 500 | Fr18Pd30 | 35.187 | 7 | −474495.48721 | 0.008 | 0.0055 |
| Our DFT code | r2scan+rvv10 | 500 | Fr18Pd30 | 35.187 | 50 | −474495.42811 | 0.030 | 0.0140 |
